# Inelastic neutron scattering: BaEuZnBr6, polymorph S326

The nominal charges in BaEuZnBr6 are Ba +2, Eu +2, Zn +2 and Br -1.

Inelastic neutron scattering of polymorph S326: peaks of a powder's coherent one-phonon spectrum at 20 K, from the learned potential's phonons, averaged over Q from 2 to 10 1/Å
A peak is a bin, 0.34 meV wide, that stands over three combined standard errors above the dip between it and any higher one. The search starts after the first bin that lies wholly above 0.1 THz, and at most the ten highest are listed.
| Energy (meV) | THz | S (fm² per meV and atom) | Standard error of S over ten batches of directions |
| --- | --- | --- | --- |
| 1.9 | 0.46 | 0.4305 | ±0.0197 |
| 5.0 | 1.21 | 0.3433 | ±0.0080 |
| 6.7 | 1.63 | 0.3070 | ±0.0071 |
| 10.2 | 2.46 | 0.2608 | ±0.0031 |
| 12.9 | 3.13 | 0.1930 | ±0.0045 |
| 14.3 | 3.46 | 0.1950 | ±0.0042 |
| 15.0 | 3.63 | 0.1811 | ±0.0040 |
| 16.0 | 3.88 | 0.1946 | ±0.0030 |
| 18.1 | 4.38 | 0.1359 | ±0.0017 |
| 20.2 | 4.88 | 0.1233 | ±0.0020 |

Limits and warnings
The bars cover the sampling alone. Incoherent scattering, absorption, scattering by several phonons and the modes' widths are left out, as is which Q and E an instrument can reach.
With the force constants interpolated between the supercell's own wave vectors, S326 has imaginary modes down to 0.17i THz, which are left out of any sum that meets them. At q = (1/9, 2/9, −1/6) in the conventional cell's reciprocal axes, interpolation gives 0.17i THz, and a supercell that holds that wave vector gives 0.34 THz. So that mode is an artefact of the interpolation.
In S326 71% of the rms force at 300 K isn't harmonic, so its values at that temperature and above are rough.
For Zn in S326 43% of the rms force isn't harmonic at 100 K, so that element's motion is rough from there.
No separate long-range electric term is added to the phonons, so the splitting of longitudinal from transverse optical modes is missing at Γ and rough near it.
Neutrons are strongly absorbed by natural Eu, and that absorption is left out.
The potential has no spins, and magnetic scattering is left out.
The scattering length of Eu is complex and depends on energy, and one real number is used for it.

Wall time and hardware
The phonons, the pair distributions and the neutron spectra together, in the learned potential, for S326 (18 atoms in the cell): 7 s on one H100 and 20 CPU cores, both shared with up to five other calculations.
